# Phonons of HoBr3 in DFT: GdHoScSnBr11

Calculated with VASP (r²SCAN+rVV10) and phonopy.

## The displacements

| Run | Atom | Displacement (Å) | Energy above the undisplaced cell (meV) | Restoring force over displacement (eV/Å²) | Electronic steps |
| --- | --- | --- | --- | --- | --- |
| 1 | Br 1 | 0.0111 0.0115 −0.0121 | 1.38 | 5.487 | 17 |
| 2 | Br 1 | 0.0111 −0.0115 −0.0121 | 0.91 | 4.133 | 17 |
| 3 | Br 1 | −0.0137 −0.0101 −0.0106 | 0.25 | 1.481 | 19 |
| 4 | Br 9 | 0.0111 0.0115 −0.0121 | 0.29 | 2.601 | 17 |
| 5 | Br 9 | −0.0137 −0.0101 −0.0106 | 0.71 | 5.556 | 17 |
| 6 | Ho 25 | 0.0111 0.0115 −0.0121 | 1.76 | 8.692 | 17 |
| 7 | Ho 25 | −0.0137 −0.0101 −0.0106 | 1.73 | 8.753 | 17 |
| 8 | Br 1 | −0.0111 −0.0115 0.0121 | 0.85 | 5.682 | 17 |
| 9 | Br 1 | −0.0111 0.0115 0.0121 | 0.79 | 4.356 | 18 |
| 10 | Br 1 | 0.0137 0.0101 0.0106 | 0.35 | 1.500 | 17 |
| 11 | Br 9 | −0.0111 −0.0115 0.0121 | 0.75 | 2.588 | 18 |
| 12 | Br 9 | 0.0137 0.0101 0.0106 | 1.45 | 5.270 | 18 |
| 13 | Ho 25 | −0.0111 −0.0115 0.0121 | 1.71 | 8.668 | 18 |
| 14 | Ho 25 | 0.0137 0.0101 0.0106 | 1.78 | 8.808 | 17 |

## The run that the report quotes

```
DAV:  11    -0.642611672545E+03   -0.75842E-05   -0.25856E-06   256   0.817E-03    0.476E-02
DAV:  12    -0.642611680228E+03   -0.76823E-05   -0.16027E-06   240   0.873E-03    0.219E-02
DAV:  13    -0.642611682497E+03   -0.22698E-05   -0.12095E-06   224   0.805E-03    0.149E-02
DAV:  14    -0.642611684266E+03   -0.17681E-05   -0.96212E-07   200   0.667E-03    0.921E-03
DAV:  15    -0.642611685486E+03   -0.12199E-05   -0.69481E-07   200   0.629E-03    0.613E-03
DAV:  16    -0.642611687194E+03   -0.17086E-05   -0.53990E-07   200   0.510E-03    0.131E-03
DAV:  17    -0.642611687516E+03   -0.32183E-06   -0.33041E-07   200   0.462E-03
   1 F= -.64261169E+03 E0= -.64261169E+03  d E =-.246128E-26
```

```
  FREE ENERGIE OF THE ION-ELECTRON SYSTEM (eV)
  ---------------------------------------------------
  free  energy   TOTEN  =      -642.61168752 eV

  energy  without entropy=     -642.61168752  energy(sigma->0) =     -642.61168752
 POSITION                                       TOTAL-FORCE (eV/Angst)
 -----------------------------------------------------------------------------------
     -2.41950     -2.11740     -7.93654        -0.000928     -0.010406      0.010289
      6.93101     -2.11740    -14.31710        -0.010218     -0.006683      0.010250
      4.60840     -2.11740     -7.94611        -0.005987     -0.006707      0.007185
     -0.09689     -2.11740    -14.30752         0.004567     -0.017949      0.021633
      3.41706     -3.95323    -14.31231         0.011338      0.012398      0.003574
      1.09445     -3.95323     -7.94133        -0.003746      0.007383      0.007350
      4.60840      2.11740     -7.94611        -0.007886      0.007812      0.009088
     -5.93345     -3.95323     -7.93175        -0.005232      0.005934      0.009711
     -1.35016      0.00000    -11.12854        -0.006089      0.001951     -0.023000
      2.16378     -6.07063    -11.13333         0.006425     -0.002689     -0.007385
      5.67773      0.00000    -11.13812        -0.009439     -0.004581     -0.026499
      3.35512      0.00000     -4.76713        -0.008133      0.000588     -0.026279
      1.29011     -0.00000     -7.97483         0.004899     -0.000613      0.023030
      4.80405     -6.07063     -7.97962         0.005659      0.001399      0.023895
      0.09877     -6.07063    -14.34103         0.038654      0.033135      0.071493
     -2.22384     -6.07063     -7.97004         0.005981     -0.005007      0.026953
      2.35944     -2.11740    -11.16683         0.025751      0.040933      0.039579
      0.03683     -2.11740     -4.79585         0.004113     -0.008962     -0.009402
      9.38733     -2.11740    -11.17641         0.001629     -0.009603     -0.009703
     -1.15451     -8.18802    -11.16205         0.002961     -0.010040     -0.006438
     -3.47712     -3.95323     -4.79106         0.007440      0.004080     -0.005744
      5.87339     -3.95323    -11.17162        -0.001184      0.009470     -0.008547
      3.55078     -3.95323     -4.80064         0.004056      0.008709     -0.009550
     -1.15451     -3.95323    -11.16205         0.018353      0.011503     -0.016262
      1.14494     -4.03949    -12.72661        -0.125330     -0.095167     -0.082750
     -1.19134     -4.04958     -6.36619        -0.001892      0.003784     -0.000118
      2.32261      2.02104     -6.37098         0.010510     -0.000830      0.001309
      5.83656     -4.04958     -6.37577         0.002140     -0.001959      0.000029
      1.13128     -8.09167    -12.73718        -0.017396      0.025230     -0.024511
      4.64522     -2.02104    -12.74197         0.036048      0.014234     -0.013538
      2.32261     -2.02104     -6.37098         0.003350      0.001112      0.005367
      5.83656      4.04958     -6.37577         0.009583     -0.008460     -0.001007
 -----------------------------------------------------------------------------------
    total drift:                               -0.000072     -0.000088      0.000148
```

## Frequencies at the wave vectors that the supercell holds, in THz

(0.500, 0.500, 0.500): 0.75 0.88 1.11 1.44 1.50 1.54 1.81 1.83 1.84 1.87 2.41 2.66 3.90 4.00 4.20 4.21 4.36 4.81 4.88 4.89 4.91 5.43 5.47 5.49

(−0.250, −0.250, −0.250): 0.93 0.96 1.12 1.22 1.35 1.56 1.63 1.73 1.92 2.22 2.45 2.71 3.88 3.98 4.06 4.21 4.31 4.73 4.80 4.90 4.91 5.59 5.59 5.69
